# Thermal expansion and heat capacity: SrCuHg3Au2I12, polymorph S35

The nominal charges in SrCuHg3Au2I12 are Sr +2, Cu +2, Hg +2, Au +1 and I -1.

Thermal expansion and heat capacity of polymorph S35, from harmonic phonons in the learned potential
| At 300 K | Value | Error bar | The bar covers |
| --- | --- | --- | --- |
| Volume expansion, first order (10⁻⁶/K) | 93.2 | ±102.7 | supercell, mesh and strain; the two theories |
| Grüneisen parameter, αBV/Cv | 0.93 | ±1.02 | supercell, mesh and strain; the two theories |
| Cp (J/(K mol of atoms)) | 25.20 | ±1.50 | supercell, mesh and strain; the expansion's bar |
| Vibrational entropy (J/(K mol of atoms)) | 54.63 | ±0.01 | supercell, mesh and strain |
| Static bulk modulus (GPa) | 10.8 | ±0.1 | supercell, mesh and strain |
| Cp (J/(g K)) | 0.179 | ±0.011 | supercell, mesh and strain; the expansion's bar |
| Debye temperature of the hot limit, from the mean square frequency (K) | 176 | not calculated | nothing |

Linear expansion of S35 at 300 K, to first order (10⁻⁶/K)
| Run | Along a | Along b | Along c | Least principal value | Middle | Greatest |
| --- | --- | --- | --- | --- | --- | --- |
| Main | 20.0 | 35.3 | 30.8 | 19.3 | 23.9 | 50.0 |
| Repeated with other settings | 20.9 | 37.3 | 31.0 | 18.6 | 29.1 | 46.1 |

Against temperature
| T (K) | Volume expansion, first order (10⁻⁶/K) | Volume expansion, quasi-harmonic over volume (10⁻⁶/K) | Cp, first order (J/(g K)) | Bulk modulus, quasi-harmonic over volume (GPa) |
| --- | --- | --- | --- | --- |
| 100 | 87.4 | 117.8 | 0.156 | 9.0 |
| 200 | 92.2 | none | 0.174 | none |
| 300 | 93.2 | none | 0.179 | none |
| 400 | 93.6 | none | 0.182 | none |

Sources of the error bar on the first-order volume expansion of S35, added in quadrature
| Source | Arithmetic | Change (10⁻⁶/K) |
| --- | --- | --- |
| supercell, mesh and strain | 93.74 − 93.19 | 0.55 |
| the two theories | (142.21 − 90.87) × 300/150 | 102.68 |

Limits and warnings
No bar covers anharmonicity beyond the quasi-harmonic level or the functional's error.
In S35 52% of the rms force at 600 K isn't harmonic, so its values at that temperature and above are rough.
For Hg in S35 51% of the rms force isn't harmonic at 300 K, so that element's motion is rough from there.
No separate long-range electric term is added to the phonons, so the splitting of longitudinal from transverse optical modes is missing at Γ and rough near it.
Values above room temperature assume that the phase survives.

Wall time and hardware
The relaxation and the phonons at rest, under strain and at each volume, with their tests, in the learned potential, for S35 (38 atoms in the cell): 31 s on one H100 and 20 CPU cores, both shared with up to five other calculations.
